# The sliding calculation for S87: NiH2BrN

Its self-consistent runs, the preliminary ones and those for corrections included. Energies and band edges depend on the cutoff and k-points, and different programs and functionals share no zero
| Program | Functional | Cutoff (eV) | Cell | Å³/atom | k-points | Energy (eV) | Pressure (GPa) | Largest force (eV/Å) |
| --- | --- | --- | --- | --- | --- | --- | --- | --- |
| VASP | r2scan+rvv10 (spin) | 600 | Ni2N2H4Br2 | 12.734 | 80 | −86.18689 | −0.023 | 0.0157 |
| VASP | r2scan+rvv10 (spin) | 600 | Ni2N2H4Br2 | 12.778 | 170 | −85.96502 | 0.096 | 0.2583 |
| VASP | r2scan+rvv10 (spin) | 600 | Ni2N2H4Br2 | 13.063 | 80 | −86.17790 | −0.340 | 0.0544 |
| VASP | r2scan+rvv10 (spin) | 600 | Ni2N2H4Br2 | 13.134 | 170 | −85.99318 | −0.179 | 0.2323 |
| VASP | r2scan+rvv10 (spin) | 600 | Ni2N2H4Br2 | 13.345 | 170 | −85.99787 | −0.287 | 0.2359 |
| VASP | r2scan+rvv10 (spin) | 600 | Ni2N2H4Br2 | 12.866 | 170 | −86.03824 | 0.217 | 0.1830 |
| VASP | r2scan+rvv10 (spin) | 600 | Ni2N2H4Br2 | 13.325 | 170 | −86.08021 | −0.210 | 0.0605 |
| VASP | r2scan+rvv10 (spin) | 600 | Ni2N2H4Br2 | 12.668 | 170 | −86.06742 | 0.053 | 0.2317 |
| VASP | r2scan+rvv10 (spin) | 600 | Ni2N2H4Br2 | 12.872 | 170 | −86.07678 | −0.121 | 0.1604 |
| VASP | r2scan+rvv10 (spin) | 600 | Ni2N2H4Br2 | 12.932 | 170 | −85.82628 | 0.457 | 0.4825 |
| VASP | r2scan+rvv10 (spin) | 600 | Ni2N2H4Br2 | 13.587 | 170 | −85.93072 | −0.075 | 0.2186 |
| VASP | r2scan+rvv10 (spin) | 600 | Ni2N2H4Br2 | 13.991 | 170 | −85.94300 | −0.233 | 0.2274 |
| VASP | r2scan+rvv10 (spin) | 600 | Ni2N2H4Br2 | 12.668 | 170 | −86.08500 | −0.040 | 0.1855 |
| VASP | r2scan+rvv10 (spin) | 600 | Ni2N2H4Br2 | 12.822 | 170 | −86.09036 | −0.170 | 0.1811 |
| VASP | r2scan+rvv10 (spin) | 600 | Ni2N2H4Br2 | 12.888 | 116 | −86.04551 | 0.206 | 0.1815 |
| VASP | r2scan+rvv10 (spin) | 600 | Ni2N2H4Br2 | 13.347 | 116 | −86.08760 | −0.216 | 0.0469 |
| VASP | r2scan+rvv10 (spin) | 600 | Ni2N2H4Br2 | 12.756 | 170 | −85.98214 | −0.019 | 0.2377 |
| VASP | r2scan+rvv10 (spin) | 600 | Ni2N2H4Br2 | 13.048 | 170 | −86.00145 | −0.248 | 0.2469 |
| VASP | r2scan+rvv10 (spin) | 600 | Ni2N2H4Br2 | 12.734 | 110 | −86.18640 | −0.011 | 0.0259 |
| VASP | r2scan+rvv10 (spin) | 600 | Ni2N2H4Br2 | 12.576 | 170 | −86.07164 | 0.115 | 0.1894 |
| VASP | r2scan+rvv10 (spin) | 600 | Ni2N2H4Br2 | 12.870 | 170 | −86.08987 | −0.165 | 0.1684 |
| VASP | r2scan+rvv10 (spin) | 600 | Ni2N2H4Br2 | 12.813 | 170 | −85.98546 | −0.078 | 0.2426 |
| VASP | r2scan+rvv10 (spin) | 600 | Ni2N2H4Br2 | 13.068 | 170 | −86.00031 | −0.264 | 0.2493 |
| VASP | r2scan+rvv10 (spin) | 600 | Ni2N2H4Br2 | 13.529 | 110 | −85.90701 | 0.017 | 0.2096 |
| VASP | r2scan+rvv10 (spin) | 600 | Ni2N2H4Br2 | 13.839 | 110 | −85.92807 | −0.144 | 0.2212 |
| VASP | r2scan+rvv10 (spin) | 600 | Ni2N2H4Br2 | 14.138 | 110 | −85.93386 | −0.233 | 0.2267 |
